# A pull to the peak of the stress for F2-1: Al2ZnW3O13

Its self-consistent runs, the preliminary ones and those for corrections included. Energies and band edges depend on the cutoff and k-points, and different programs and functionals share no zero. A gap that is reported also takes in k-points off these meshes
| Program | Functional | Cutoff (eV) | Cell | Å³/atom | k-points | Energy (eV) | Band edges on its mesh (eV) | Pressure (GPa) | Largest force (eV/Å) |
| --- | --- | --- | --- | --- | --- | --- | --- | --- | --- |
| Our DFT code | r2scan+rvv10 | 500 | Zn2Al4W6O26 | 11.394 | 14 | −85977.89150 | 6.9476 10.4104 | −0.003 | 0.0033 |
| Our DFT code | r2scan+rvv10 | 500 | Zn2Al4W6O26 | 11.394 | 51 | −85977.89151 | 6.9517 10.4099 | −0.003 | 0.0032 |
| Our DFT code | r2scan+rvv10 | 500 | Zn2Al4W6O26 | 11.443 | 26 | −85977.86886 | 6.8914 10.3468 | −0.444 | 0.0010 |
| Our DFT code | r2scan+rvv10 | 500 | Zn2Al4W6O26 | 11.558 | 26 | −85977.84179 | 6.7554 10.1997 | −1.898 | 0.0017 |
| Our DFT code | r2scan+rvv10 | 500 | Zn2Al4W6O26 | 11.558 | 26 | −85977.83455 | 6.7584 10.1937 | −1.955 | 0.0021 |
| Our DFT code | r2scan+rvv10 | 500 | Zn2Al4W6O26 | 11.443 | 26 | −85977.85382 | 6.8859 10.3592 | −0.328 | 0.0017 |
| Our DFT code | r2scan+rvv10 | 500 | Zn2Al4W6O26 | 11.443 | 26 | −85977.84965 | 6.8930 10.3584 | −0.554 | 0.0016 |
| Our DFT code | r2scan+rvv10 | 500 | Zn2Al4W6O26 | 11.443 | 26 | −85977.84859 | 6.8826 10.3374 | −0.486 | 0.0015 |
| Our DFT code | r2scan+rvv10 | 500 | Zn2Al4W6O26 | 11.452 | 26 | −85977.86953 | 6.8800 10.3364 | −0.546 | 0.0004 |
| Our DFT code | r2scan+rvv10 | 500 | Zn2Al4W6O26 | 11.622 | 26 | −85977.56021 | 6.7042 10.0995 | −1.836 | 0.0021 |
| Our DFT code | r2scan+rvv10 | 500 | Zn2Al4W6O26 | 11.629 | 26 | −85977.56398 | 6.6896 10.0915 | −1.844 | 0.0016 |
| Our DFT code | r2scan+rvv10 | 500 | Zn2Al4W6O26 | 11.635 | 26 | −85977.56578 | 6.6741 10.0840 | −1.739 | 0.0007 |
| Our DFT code | r2scan+rvv10 | 500 | Zn2Al4W6O26 | 11.663 | 26 | −85977.60901 | 6.5923 10.0405 | −0.868 | 0.0018 |
| Our DFT code | r2scan+rvv10 | 500 | Zn2Al4W6O26 | 11.722 | 26 | −85977.47281 | 6.5062 9.9731 | −1.180 | 0.0018 |
| Our DFT code | r2scan+rvv10 | 500 | Zn2Al4W6O26 | 11.685 | 26 | −85977.61946 | 6.5629 10.0169 | −0.973 | 0.0023 |
| Our DFT code | r2scan+rvv10 | 500 | Zn2Al4W6O26 | 11.687 | 26 | −85977.61979 | 6.5600 10.0149 | −0.976 | 0.0004 |
| Our DFT code | r2scan+rvv10 | 500 | Zn2Al4W6O26 | 11.510 | 26 | −85977.80501 | 6.8199 10.2624 | −1.045 | 0.0014 |
| Our DFT code | r2scan+rvv10 | 500 | Zn2Al4W6O26 | 11.511 | 26 | −85977.80504 | 6.8190 10.2615 | −1.060 | 0.0018 |
| Our DFT code | r2scan+rvv10 | 500 | Zn2Al4W6O26 | 11.568 | 26 | −85977.70095 | 6.7606 10.1786 | −1.507 | 0.0039 |
| Our DFT code | r2scan+rvv10 | 500 | Zn2Al4W6O26 | 11.569 | 26 | −85977.70108 | 6.7585 10.1766 | −1.523 | 0.0034 |
| Our DFT code | r2scan+rvv10 | 500 | Zn2Al4W6O26 | 11.627 | 26 | −85977.56332 | 6.6948 10.0943 | −1.833 | 0.0080 |
| Our DFT code | r2scan+rvv10 | 500 | Zn2Al4W6O26 | 11.632 | 26 | −85977.56491 | 6.6832 10.0886 | −1.807 | 0.0062 |
| Our DFT code | r2scan+rvv10 | 500 | Zn2Al4W6O26 | 11.640 | 26 | −85977.56907 | 6.6476 10.0736 | −1.327 | 0.0030 |
| Our DFT code | r2scan+rvv10 | 500 | Zn2Al4W6O26 | 11.707 | 26 | −85977.55856 | 6.5296 9.9913 | −1.017 | 0.0079 |
| Our DFT code | r2scan+rvv10 | 500 | Zn2Al4W6O26 | 11.669 | 26 | −85977.60830 | 6.5856 10.0350 | −0.939 | 0.0056 |
| Our DFT code | r2scan+rvv10 | 500 | Zn2Al4W6O26 | 11.685 | 26 | −85977.61956 | 6.5619 10.0164 | −0.975 | 0.0024 |
| Our DFT code | r2scan+rvv10 | 500 | Zn2Al4W6O26 | 11.687 | 26 | −85977.61981 | 6.5594 10.0142 | −0.978 | 0.0031 |
| Our DFT code | r2scan+rvv10 | 500 | Zn2Al4W6O26 | 11.540 | 26 | −85977.75770 | 6.7888 10.2191 | −1.302 | 0.0116 |
| Our DFT code | r2scan+rvv10 | 500 | Zn2Al4W6O26 | 11.598 | 26 | −85977.63593 | 6.7274 10.1352 | −1.701 | 0.0038 |
| Our DFT code | r2scan+rvv10 | 500 | Zn2Al4W6O26 | 11.600 | 26 | −85977.63609 | 6.7234 10.1328 | −1.721 | 0.0075 |
